# Powder patterns and thermal motion: Ga2Ir3Pb3O12, polymorph S23

DFT here is VASP in r²SCAN+rVV10.

The nominal charges in Ga2Ir3Pb3O12 are Ga +3, Ir +4, Pb +2 and O -2.

Conventional cell of polymorph S23 at 300 K, from DFT's static cell and the learned potential's expansion by zero-point and thermal motion together
| Space group | a (Å) | b | c | α (°) | β | γ |
| --- | --- | --- | --- | --- | --- | --- |
| P-1 | 7.157 | 7.648 | 11.560 | 82.4 | 77.5 | 66.4 |

Its highest X-ray peaks from 2θ = 3.1° to 70°, simulated for a wavelength of 1.5406 Å and lines 0.12° wide, each given by the reflection that adds the most at its top, and how far the learned potential's own cell would shift that
| h k l | d (Å) | 2θ (°) | Peak's height (highest = 100) | Shift in 2θ (°) |
| --- | --- | --- | --- | --- |
| 1 0 3 | 3.537 | 25.16 | 100 | −0.07 |
| 1 2 −1 | 3.389 | 26.27 | 76 | 0.04 |
| 0 2 2 | 3.043 | 29.33 | 64 | 0.11 |
| 2 2 0 | 3.019 | 29.57 | 58 | −0.09 |
| 2 2 2 | 2.933 | 30.45 | 82 | −0.23 |
| 1 −2 1 | 2.625 | 34.13 | 96 | 0.24 |

Mean square displacements in S23 at 300 K, in the learned potential (Å²)
| O | Ga | Ir | Pb |
| --- | --- | --- | --- |
| 0.0078 | 0.0060 | 0.0046 | 0.0090 |

Limits and warnings
Texture, absorption, anomalous scattering and diffuse scattering are left out.
The neutron pattern is the nuclei's alone, with no magnetic lines.
Neutrons are strongly absorbed by natural Ir, and that absorption is left out.
For Ga in S23 42% of the rms force isn't harmonic at 600 K, so that element's motion is rough from there.
No separate long-range electric term is added to the phonons, so the splitting of longitudinal from transverse optical modes is missing at Γ and rough near it.
